# Thermal expansion and heat capacity: Li4Fe2SnBr14, polymorph S270

The nominal charges in Li4Fe2SnBr14 are Li +1, Fe +3, Sn +4 and Br -1.

Thermal expansion and heat capacity of polymorph S270, from harmonic phonons in the learned potential
| At 300 K | Value | Error bar | The bar covers |
| --- | --- | --- | --- |
| Volume expansion, first order (10⁻⁶/K) | 133.1 | ±7.0 | supercell, mesh and strain; the potential against DFT |
| Grüneisen parameter, αBV/Cv | 1.21 | ±0.04 | supercell, mesh and strain; the potential against DFT |
| Cp (J/(K mol of atoms)) | 24.97 | ±0.13 | supercell, mesh and strain; the expansion's bar |
| Vibrational entropy (J/(K mol of atoms)) | 41.43 | ±0.27 | supercell, mesh and strain; the potential against DFT |
| Static bulk modulus (GPa) | 13.3 | ±0.3 | supercell, mesh and strain; the potential against DFT |
| Cp (J/(g K)) | 0.381 | ±0.002 | supercell, mesh and strain; the expansion's bar |
| Debye temperature of the hot limit, from the mean square frequency (K) | 304 | not calculated | nothing |

Linear expansion of S270 at 300 K, to first order (10⁻⁶/K)
| Run | Along a | Along b | Along c | Least principal value | Middle | Greatest |
| --- | --- | --- | --- | --- | --- | --- |
| Main | 41.9 | 48.9 | 46.9 | 17.8 | 49.7 | 65.6 |
| Repeated with other settings | 43.6 | 49.7 | 46.1 | 19.3 | 48.6 | 66.9 |

Against temperature
| T (K) | Volume expansion, first order (10⁻⁶/K) | Volume expansion, quasi-harmonic over volume (10⁻⁶/K) | Cp, first order (J/(g K)) | Bulk modulus, quasi-harmonic over volume (GPa) |
| --- | --- | --- | --- | --- |
| 100 | 111.0 | none | 0.276 | none |
| 200 | 128.7 | none | 0.354 | none |
| 300 | 133.1 | none | 0.381 | none |
| 400 | 134.8 | none | 0.395 | none |

Sources of the error bar on the first-order volume expansion of S270, added in quadrature
| Source | Arithmetic | Change (10⁻⁶/K) |
| --- | --- | --- |
| supercell, mesh and strain | 134.83 − 133.14 | 1.69 |
| the potential against DFT | 133.14 × (1.02²/0.99 − 1) | 6.78 |

Limits and warnings
No bar covers anharmonicity beyond the quasi-harmonic level or the functional's error. The test against DFT enters only as overall ratios of the forces in a fixed cell, and strains nothing, so the potential's error can be far over these bars, most of all in the bulk modulus.
For S270 the route over volume gave too little to compare with, so the expansion's bar lacks the two theories' difference, which may be its largest part.
The potential has no spins, so magnetic order, its heat capacity and its coupling to the lattice are left out.
In S270 63% of the rms force at 600 K isn't harmonic, so its values at that temperature and above are rough.
For Li in S270 60% of the rms force isn't harmonic at 300 K, so that element's motion is rough from there.
No separate long-range electric term is added to the phonons, so the splitting of longitudinal from transverse optical modes is missing at Γ and rough near it.
Values above room temperature assume that the phase survives.

Wall time and hardware
The relaxation and the phonons at rest, under strain and at each volume, with their tests, in the learned potential, for S270 (21 atoms in the cell): 16 s on one H100 and 20 CPU cores, both shared with up to five other calculations.
